# A pull to the peak of the stress for S18: KRbNb3TlO9

Its self-consistent runs. A gap that is reported also takes in k-points off these meshes
| Program | Functional | Cutoff (eV) | Cell | Å³/atom | k-points | Energy (eV) | Band edges on its mesh (eV) | Pressure (GPa) | Largest force (eV/Å) |
| --- | --- | --- | --- | --- | --- | --- | --- | --- | --- |
| Our DFT code | r2scan+rvv10 | 500 | Rb2K2Tl2Nb6O18 | 13.403 | 26 | −70180.73960 | 9.3567 11.0658 | −0.645 | 0.0010 |
| Our DFT code | r2scan+rvv10 | 500 | Rb2K2Tl2Nb6O18 | 13.538 | 26 | −70180.69948 | 9.1723 11.0090 | −1.778 | 0.0015 |
| Our DFT code | r2scan+rvv10 | 500 | Rb2K2Tl2Nb6O18 | 13.538 | 26 | −70180.69861 | 9.1685 11.0290 | −1.709 | 0.0020 |
| Our DFT code | r2scan+rvv10 | 500 | Rb2K2Tl2Nb6O18 | 13.402 | 26 | −70180.73961 | 9.3431 11.0260 | −0.619 | 0.0017 |
| Our DFT code | r2scan+rvv10 | 500 | Rb2K2Tl2Nb6O18 | 13.402 | 26 | −70180.71618 | 9.3586 11.0659 | −0.698 | 0.0019 |
| Our DFT code | r2scan+rvv10 | 500 | Rb2K2Tl2Nb6O18 | 13.402 | 26 | −70180.71752 | 9.3554 11.0677 | −0.622 | 0.0017 |
| Our DFT code | r2scan+rvv10 | 500 | Rb2K2Tl2Nb6O18 | 13.326 | 26 | −70180.74462 | 9.4926 11.0057 | 0.164 | 0.0019 |
| Our DFT code | r2scan+rvv10 | 500 | Rb2K2Tl2Nb6O18 | 13.342 | 26 | −70180.74388 | 9.4576 11.0534 | −0.083 | 0.0007 |
| Our DFT code | r2scan+rvv10 | 500 | Rb2K2Tl2Nb6O18 | 13.354 | 26 | −70180.71815 | 9.4810 11.0423 | 0.665 | 0.0019 |
| Our DFT code | r2scan+rvv10 | 500 | Rb2K2Tl2Nb6O18 | 13.343 | 26 | −70180.74405 | 9.4566 11.0510 | −0.086 | 0.0013 |
| Our DFT code | r2scan+rvv10 | 500 | Rb2K2Tl2Nb6O18 | 13.342 | 26 | −70180.74410 | 9.4595 11.0489 | −0.069 | 0.0007 |
| Our DFT code | r2scan+rvv10 | 500 | Rb2K2Tl2Nb6O18 | 13.333 | 26 | −70180.74511 | 9.4840 10.9973 | 0.111 | 0.0013 |
| Our DFT code | r2scan+rvv10 | 500 | Rb2K2Tl2Nb6O18 | 13.341 | 26 | −70180.74526 | 9.4741 10.9907 | 0.057 | 0.0018 |
| Our DFT code | r2scan+rvv10 | 500 | Rb2K2Tl2Nb6O18 | 13.377 | 26 | −70180.74286 | 9.4149 11.0057 | −0.369 | 0.0016 |
| Our DFT code | r2scan+rvv10 | 500 | Rb2K2Tl2Nb6O18 | 13.348 | 26 | −70180.74520 | 9.4617 10.9912 | −0.053 | 0.0011 |
| Our DFT code | r2scan+rvv10 | 500 | Rb2K2Tl2Nb6O18 | 13.335 | 26 | −70180.74252 | 9.4890 11.0137 | 0.307 | 0.0009 |
| Our DFT code | r2scan+rvv10 | 500 | Rb2K2Tl2Nb6O18 | 13.347 | 26 | −70180.74528 | 9.4637 10.9900 | −0.033 | 0.0006 |
| Our DFT code | r2scan+rvv10 | 500 | Rb2K2Tl2Nb6O18 | 13.347 | 26 | −70180.74531 | 9.4645 10.9888 | −0.022 | 0.0016 |
| Our DFT code | r2scan+rvv10 | 500 | Rb2K2Tl2Nb6O18 | 13.302 | 26 | −70179.70281 | 9.6231 11.5243 | 5.573 | 0.0019 |
| Our DFT code | r2scan+rvv10 | 500 | Rb2K2Tl2Nb6O18 | 13.364 | 26 | −70180.35174 | 9.4916 11.2506 | 2.985 | 0.0015 |
| Our DFT code | r2scan+rvv10 | 500 | Rb2K2Tl2Nb6O18 | 13.355 | 26 | −70180.65011 | 9.4555 10.9594 | 1.429 | 0.0016 |
| Our DFT code | r2scan+rvv10 | 500 | Rb2K2Tl2Nb6O18 | 13.410 | 26 | −70180.70152 | 9.3527 10.7339 | 0.175 | 0.0017 |
| Our DFT code | r2scan+rvv10 | 500 | Rb2K2Tl2Nb6O18 | 13.455 | 26 | −70180.70470 | 9.2938 10.7306 | −0.239 | 0.0019 |
| Our DFT code | r2scan+rvv10 | 500 | Rb2K2Tl2Nb6O18 | 13.467 | 26 | −70180.70507 | 9.2778 10.7370 | −0.328 | 0.0007 |
| Our DFT code | r2scan+rvv10 | 500 | Rb2K2Tl2Nb6O18 | 13.466 | 26 | −70180.70509 | 9.2785 10.7379 | −0.318 | 0.0022 |
| Our DFT code | r2scan+rvv10 | 500 | Rb2K2Tl2Nb6O18 | 13.467 | 26 | −70180.70509 | 9.2783 10.7374 | −0.323 | 0.0014 |
| Our DFT code | r2scan+rvv10 | 500 | Rb2K2Tl2Nb6O18 | 13.466 | 26 | −70180.70508 | 9.2788 10.7381 | −0.316 | 0.0017 |
| Our DFT code | r2scan+rvv10 | 500 | Rb2K2Tl2Nb6O18 | 13.603 | 26 | −70180.56255 | 9.0675 10.4419 | 1.035 | 0.0026 |
| Our DFT code | r2scan+rvv10 | 500 | Rb2K2Tl2Nb6O18 | 13.709 | 26 | −70180.59231 | 8.9296 10.3164 | −0.272 | 0.0021 |
| Our DFT code | r2scan+rvv10 | 500 | Rb2K2Tl2Nb6O18 | 13.724 | 26 | −70180.59401 | 8.9125 10.2980 | −0.457 | 0.0019 |
| Our DFT code | r2scan+rvv10 | 500 | Rb2K2Tl2Nb6O18 | 13.723 | 26 | −70180.59406 | 8.9144 10.2985 | −0.445 | 0.0015 |
| Our DFT code | r2scan+rvv10 | 500 | Rb2K2Tl2Nb6O18 | 13.722 | 26 | −70180.59405 | 8.9159 10.2996 | −0.433 | 0.0018 |
| Our DFT code | r2scan+rvv10 | 500 | Rb2K2Tl2Nb6O18 | 13.960 | 26 | −70180.43436 | 8.5842 10.1811 | 0.595 | 0.0011 |
| Our DFT code | r2scan+rvv10 | 500 | Rb2K2Tl2Nb6O18 | 14.047 | 26 | −70180.46342 | 8.4774 10.0836 | −0.365 | 0.0021 |
| Our DFT code | r2scan+rvv10 | 500 | Rb2K2Tl2Nb6O18 | 14.061 | 26 | −70180.46648 | 8.4625 10.0675 | −0.519 | 0.0020 |
| Our DFT code | r2scan+rvv10 | 500 | Rb2K2Tl2Nb6O18 | 14.056 | 26 | −70180.46666 | 8.4699 10.0734 | −0.460 | 0.0020 |
| Our DFT code | r2scan+rvv10 | 500 | Rb2K2Tl2Nb6O18 | 14.053 | 26 | −70180.46667 | 8.4732 10.0763 | −0.431 | 0.0020 |
| Our DFT code | r2scan+rvv10 | 500 | Rb2K2Tl2Nb6O18 | 13.597 | 26 | −70180.65210 | 9.0933 10.4991 | −0.549 | 0.0007 |
| Our DFT code | r2scan+rvv10 | 500 | Rb2K2Tl2Nb6O18 | 13.588 | 26 | −70180.65270 | 9.1046 10.5012 | −0.460 | 0.0008 |
| Our DFT code | r2scan+rvv10 | 500 | Rb2K2Tl2Nb6O18 | 13.581 | 26 | −70180.65291 | 9.1127 10.4960 | −0.409 | 0.0014 |
| Our DFT code | r2scan+rvv10 | 500 | Rb2K2Tl2Nb6O18 | 13.578 | 26 | −70180.65296 | 9.1166 10.4901 | −0.392 | 0.0011 |
| Our DFT code | r2scan+rvv10 | 500 | Rb2K2Tl2Nb6O18 | 13.577 | 26 | −70180.65296 | 9.1178 10.4869 | −0.391 | 0.0007 |
| Our DFT code | r2scan+rvv10 | 500 | Rb2K2Tl2Nb6O18 | 13.650 | 26 | −70180.62405 | 9.0167 10.3725 | −0.475 | 0.0010 |
| Our DFT code | r2scan+rvv10 | 500 | Rb2K2Tl2Nb6O18 | 13.640 | 26 | −70180.62428 | 9.0294 10.3650 | −0.386 | 0.0015 |
| Our DFT code | r2scan+rvv10 | 500 | Rb2K2Tl2Nb6O18 | 13.641 | 26 | −70180.62430 | 9.0272 10.3629 | −0.408 | 0.0013 |
| Our DFT code | r2scan+rvv10 | 500 | Rb2K2Tl2Nb6O18 | 13.641 | 26 | −70180.62430 | 9.0275 10.3633 | −0.403 | 0.0020 |
